# Searches of neighbouring compositions: AlCrGaAgBr8O

DFT here is VASP in r²SCAN+rVV10. “The potential” is a learned interatomic potential.

Al3AgBr6O2, as DFT relaxed it:
P1; a 8.144, b 9.574, c 9.911, α 111.5, β 101.5, γ 109.5
Al 0.806 0.776 0.615
Al 0.329 0.148 0.291
Al 0.370 0.536 0.493
Al 0.212 0.286 0.132
Al 0.726 0.646 0.802
Al 0.162 0.895 0.928
Ag 0.254 0.247 0.707
Ag 0.632 0.040 0.041
Br 0.623 0.163 0.334
Br 0.352 0.964 0.793
Br 0.400 0.408 0.024
Br 0.712 0.788 0.039
Br 0.160 0.017 0.403
Br 0.868 0.048 0.675
Br 0.353 0.710 0.390
Br 0.665 0.377 0.750
Br 0.937 0.309 0.090
Br 0.211 0.732 0.033
Br 0.167 0.468 0.616
Br 0.845 0.631 0.397
O 0.329 0.348 0.334
O 0.599 0.646 0.633
O 0.203 0.083 0.088
O 0.932 0.781 0.791
Al has 4 Br/O at 1.75–2.34 Å; Ag has 4 or 5 Br at 2.67–3.04 Å.

The relaxation of Al3AgBr6O2 on the coarser k-mesh, printed by the script:
step   energy/eV  volume/Å³  force/(eV/Å)  pressure/GPa  cycles
   1  -297.91708    631.508        0.1488         0.439      11
   2  -297.91062     618.94        0.1444           0.7      11
   3  -297.93173    630.576        0.0378        -0.032      11

VASP's OSZICAR for Al3AgBr6O2, on the final 3×3×3 k-mesh:
       N       E                     dE             d eps       ncg     rms          rms(c)
DAV:   1    -0.297965416255E+03   -0.29797E+03   -0.46903E+00  4232   0.112E+01    0.372E+00
DAV:   2    -0.297938700131E+03    0.26716E-01   -0.24733E-01  5240   0.587E+00    0.297E+00
DAV:   3    -0.297940399507E+03   -0.16994E-02   -0.16434E-01  4584   0.353E+00    0.520E-01
DAV:   4    -0.297933649356E+03    0.67502E-02   -0.58849E-02  4592   0.287E+00    0.629E-01
DAV:   5    -0.297934629235E+03   -0.97988E-03   -0.10170E-02  4872   0.441E-01    0.280E-01
DAV:   6    -0.297934547494E+03    0.81740E-04   -0.26519E-03  4840   0.803E-01    0.965E-02
DAV:   7    -0.297934676728E+03   -0.12923E-03   -0.86059E-04  4408   0.131E-01    0.827E-02
DAV:   8    -0.297934645206E+03    0.31522E-04   -0.50642E-05  4304   0.119E-01    0.547E-02
DAV:   9    -0.297934651371E+03   -0.61651E-05   -0.21099E-04  4552   0.191E-01    0.153E-02
DAV:  10    -0.297934647105E+03    0.42662E-05   -0.51517E-05  3800   0.495E-02
   1 F= -.29793465E+03 E0= -.29793465E+03  d E =-.136513E-29

Al4AgBr9O2, as DFT relaxed it:
P1; a 9.585, b 9.620, c 10.629, α 92.8, β 92.5, γ 105.9
Al 0.510 0.020 0.488
Al 0.759 0.337 0.504
Al 0.094 0.430 0.617
Al 0.849 0.115 0.575
Al 0.083 0.448 0.988
Al 0.176 0.786 0.076
Al 0.492 0.031 0.118
Al 0.399 0.697 0.002
Ag 0.633 0.231 0.807
Ag 0.297 0.571 0.305
Br 0.797 0.046 0.776
Br 0.975 0.989 0.468
Br 0.774 0.426 0.313
Br 0.372 0.050 0.650
Br 0.532 0.793 0.453
Br 0.854 0.467 0.955
Br 0.080 0.658 0.644
Br 0.449 0.206 0.993
Br 0.643 0.447 0.644
Br 0.513 0.582 0.140
Br 0.488 0.715 0.810
Br 0.048 0.910 0.972
Br 0.113 0.310 0.150
Br 0.167 0.334 0.810
Br 0.721 0.020 0.143
Br 0.395 0.104 0.311
Br 0.270 0.389 0.493
Br 0.108 0.732 0.278
O 0.685 0.142 0.503
O 0.924 0.309 0.574
O 0.204 0.623 0.003
O 0.371 0.861 0.074
Al has 4 Br/O at 1.76–2.44 Å; Ag has 5 Br at 2.69–3.01 Å.

The relaxation of Al4AgBr9O2 on the coarser k-mesh, printed by the script:
step   energy/eV  volume/Å³  force/(eV/Å)  pressure/GPa  cycles
   1  -399.37629    937.735        0.1454           0.4      11
   2  -399.36781    956.612        0.1375         0.198      14
   3  -399.39333     939.62        0.0077         0.014      12

VASP's OSZICAR for Al4AgBr9O2, on the final 3×3×2 k-mesh:
       N       E                     dE             d eps       ncg     rms          rms(c)
DAV:   1    -0.399447908696E+03   -0.39945E+03   -0.59975E+00  3872   0.107E+01    0.425E+00
DAV:   2    -0.399398466659E+03    0.49442E-01   -0.30609E-01  4704   0.588E+00    0.335E+00
DAV:   3    -0.399405972452E+03   -0.75058E-02   -0.30299E-01  4248   0.419E+00    0.690E-01
DAV:   4    -0.399392167606E+03    0.13805E-01   -0.11385E-01  4264   0.352E+00    0.806E-01
DAV:   5    -0.399393969030E+03   -0.18014E-02   -0.19583E-02  4344   0.502E-01    0.505E-01
DAV:   6    -0.399393955219E+03    0.13810E-04   -0.63701E-03  4448   0.109E+00    0.164E-01
DAV:   7    -0.399394122138E+03   -0.16692E-03   -0.21835E-03  4400   0.206E-01    0.160E-01
DAV:   8    -0.399394000708E+03    0.12143E-03   -0.13288E-04  4328   0.167E-01    0.114E-01
DAV:   9    -0.399393899516E+03    0.10119E-03   -0.93446E-04  4328   0.377E-01    0.401E-02
DAV:  10    -0.399393909914E+03   -0.10399E-04   -0.28724E-04  3904   0.101E-01    0.773E-03
DAV:  11    -0.399393909344E+03    0.57051E-06   -0.56630E-06  2048   0.375E-02
   1 F= -.39939391E+03 E0= -.39939391E+03  d E =-.593281E-13

Al5AgBr12O2, as DFT relaxed it:
P1; a 7.946, b 8.841, c 9.220, α 109.8, β 93.4, γ 105.8
Al 0.838 0.190 0.266
Al 0.909 0.493 0.191
Al 0.321 0.499 0.646
Al 0.300 0.836 0.747
Al 0.943 0.551 0.555
Ag 0.556 0.758 0.383
Br 0.673 0.569 0.121
Br 0.537 0.747 0.836
Br 0.432 0.980 0.599
Br 0.178 0.659 0.184
Br 0.032 0.076 0.336
Br 0.555 0.040 0.257
Br 0.858 0.208 0.009
Br 0.785 0.405 0.687
Br 0.896 0.799 0.558
Br 0.235 0.315 0.765
Br 0.188 0.972 0.950
Br 0.424 0.438 0.414
O 0.173 0.619 0.634
O 0.899 0.418 0.351
Al has 4 Br/O at 1.79–2.43 Å; Ag has 6 Br at 2.73–3.16 Å.

The relaxation of Al5AgBr12O2 on the coarser k-mesh, printed by the script:
step   energy/eV  volume/Å³  force/(eV/Å)  pressure/GPa  cycles
   1  -250.38803    578.089        0.1573         0.448      11
   2  -250.38005    589.726        0.1469         0.212      12
   3  -250.39827    577.221        0.0359         0.027      12
   4  -250.39945    578.943        0.0246        -0.048      12
   5  -250.40024    578.342        0.0111         0.027      12

VASP's OSZICAR for Al5AgBr12O2, on the final 3×3×3 k-mesh:
       N       E                     dE             d eps       ncg     rms          rms(c)
DAV:   1    -0.250444754462E+03   -0.25044E+03   -0.35468E+00  3736   0.144E+01    0.319E+00
DAV:   2    -0.250408464255E+03    0.36290E-01   -0.34576E-01  4320   0.604E+00    0.263E+00
DAV:   3    -0.250402674151E+03    0.57901E-02   -0.18724E-01  4112   0.632E+00    0.710E-01
DAV:   4    -0.250400418804E+03    0.22553E-02   -0.69802E-02  3816   0.333E+00    0.625E-01
DAV:   5    -0.250401143535E+03   -0.72473E-03   -0.12604E-02  4008   0.818E-01    0.180E-01
DAV:   6    -0.250400974626E+03    0.16891E-03   -0.20929E-03  3872   0.590E-01    0.198E-01
DAV:   7    -0.250401045733E+03   -0.71107E-04   -0.34669E-04  3904   0.898E-02    0.744E-02
DAV:   8    -0.250401031336E+03    0.14397E-04   -0.87088E-05  3936   0.154E-01    0.334E-02
DAV:   9    -0.250401057025E+03   -0.25689E-04   -0.15290E-04  3624   0.133E-01    0.208E-02
DAV:  10    -0.250401045249E+03    0.11776E-04   -0.17104E-05  2584   0.494E-02    0.135E-02
DAV:  11    -0.250401045214E+03    0.34657E-07   -0.46233E-06  1864   0.217E-02
   1 F= -.25040105E+03 E0= -.25040105E+03  d E =-.241516E-31

Al3Br7O, as DFT relaxed it:
P-1; a 7.402, b 8.399, c 11.036, α 80.7, β 88.2, γ 84.3
Al 2i 0.238 0.634 0.274
Al 2i 0.335 0.887 0.051
Al 2i 0.336 0.937 0.338
Br 2i 0.301 0.686 0.476
Br 2i 0.458 0.464 0.205
Br 2i 0.348 0.174 0.998
Br 2i 0.882 0.864 0.642
Br 2i 0.852 0.222 0.059
Br 2i 0.372 0.009 0.670
Br 2i 0.945 0.589 0.267
O 2i 0.292 0.837 0.209
Al has 4 Br/O at 1.75–2.42 Å.

The relaxation of Al3Br7O on the coarser k-mesh, printed by the script:
step   energy/eV  volume/Å³  force/(eV/Å)  pressure/GPa  cycles
   1  -268.19592    670.309        0.1498         0.481      13
   2  -268.19303    683.803        0.1445         0.299      11
   3   -268.2085    673.624        0.0131         0.018      10

VASP's OSZICAR for Al3Br7O, on the final 3×3×2 k-mesh:
       N       E                     dE             d eps       ncg     rms          rms(c)
DAV:   1    -0.268264177273E+03   -0.26826E+03   -0.35422E+00  2368   0.110E+01    0.363E+00
DAV:   2    -0.268225429199E+03    0.38748E-01   -0.29067E-01  2504   0.271E+00    0.267E+00
DAV:   3    -0.268224851521E+03    0.57768E-03   -0.19724E-01  2704   0.243E+00    0.542E-01
DAV:   4    -0.268215675978E+03    0.91755E-02   -0.56207E-02  2480   0.152E+00    0.539E-01
DAV:   5    -0.268216603513E+03   -0.92753E-03   -0.14526E-02  2792   0.518E-01    0.297E-01
DAV:   6    -0.268216038322E+03    0.56519E-03   -0.29010E-03  2768   0.417E-01    0.112E-01
DAV:   7    -0.268216212442E+03   -0.17412E-03   -0.19134E-03  2784   0.166E-01    0.957E-02
DAV:   8    -0.268216023744E+03    0.18870E-03   -0.37148E-04  2976   0.171E-01    0.582E-02
DAV:   9    -0.268216054719E+03   -0.30976E-04   -0.52385E-04  2832   0.112E-01    0.474E-02
DAV:  10    -0.268216042311E+03    0.12408E-04   -0.79293E-05  2504   0.506E-02    0.281E-02
DAV:  11    -0.268216034930E+03    0.73810E-05   -0.16832E-05  1808   0.187E-02    0.916E-03
DAV:  12    -0.268216035112E+03   -0.18195E-06   -0.39262E-06  1272   0.149E-02
   1 F= -.26821604E+03 E0= -.26821604E+03  d E =-.124173E-24

AlBr3, as DFT relaxed it:
C2/m; a 6.329, b 10.957, c 6.544, α 90.0, β 108.2, γ 90.0
Al 4g 0.500 0.333 0.000
Br 4i 0.219 0.000 0.233
Br 8j 0.249 0.177 0.770
Al has 6 Br at 2.50 Å.

The relaxation of AlBr3 on the coarser k-mesh, printed by the script:
step   energy/eV  volume/Å³  force/(eV/Å)  pressure/GPa  cycles
   1  -101.70436    227.678        0.0432        -0.844      10
   2  -101.72201    223.145        0.0426          -0.6      10
   3  -101.73638    215.376        0.0068        -0.054      10
   4  -101.73674    215.507        0.0036         0.015       8

VASP's OSZICAR for AlBr3, on the final 5×5×4 k-mesh:
       N       E                     dE             d eps       ncg     rms          rms(c)
DAV:   1    -0.101777571130E+03   -0.10178E+03   -0.12363E+00  2672   0.642E+00    0.168E+00
DAV:   2    -0.101739798156E+03    0.37773E-01   -0.97469E-02  3136   0.142E+00    0.131E+00
DAV:   3    -0.101738130816E+03    0.16673E-02   -0.43994E-02  3176   0.845E-01    0.860E-01
DAV:   4    -0.101738535481E+03   -0.40467E-03   -0.55895E-03  3176   0.369E-01    0.791E-02
DAV:   5    -0.101738261193E+03    0.27429E-03   -0.70641E-04  3088   0.144E-01    0.235E-02
DAV:   6    -0.101738294894E+03   -0.33702E-04   -0.11053E-04  3480   0.452E-02    0.676E-02
DAV:   7    -0.101738279887E+03    0.15008E-04   -0.77551E-06  2992   0.118E-02    0.319E-02
DAV:   8    -0.101738278153E+03    0.17336E-05   -0.66463E-07  2080   0.403E-03
   1 F= -.10173828E+03 E0= -.10173828E+03  d E =-.648085E-19

The lowest states of the two searches for Al3Br7O, in the potential:
group  atoms  Å³/atom  meV/atom
P-1       22    30.47       0.0
Cc        22    30.04       3.8
P-1       22    30.47       5.5
Cc        22    30.95       5.8
P-1       22    30.70       5.9
P-1       22    31.82       7.7
P-1       22    31.10       7.9
P1        22    31.85       9.8
P-1       22    31.78      10.0
P-1       22    31.48      10.7
P1        22    33.75      11.0
P-1       22    32.20      11.3

The lowest of them:
P-1; a 7.364, b 8.396, c 11.041, α 80.7, β 88.1, γ 84.4
Al 2i 0.237 0.632 0.274
Al 2i 0.335 0.887 0.051
Al 2i 0.336 0.935 0.337
Br 2i 0.298 0.687 0.475
Br 2i 0.458 0.462 0.206
Br 2i 0.348 0.172 0.999
Br 2i 0.883 0.867 0.644
Br 2i 0.851 0.222 0.060
Br 2i 0.371 0.011 0.669
Br 2i 0.945 0.587 0.265
O 2i 0.293 0.835 0.208
Al has 4 Br/O at 1.74–2.41 Å.

The lowest states of the two searches for Al2Br4O, in the potential:
group  atoms  Å³/atom  meV/atom
P-1       14    28.73       0.0
P-1       14    29.01       2.4
P-1       14    29.01       2.4
P21/c     28    29.18       2.5
P-1       14    29.48       2.8
P-1       14    28.33       2.8
P1        28    29.02       3.5
P-1       14    29.36       5.0
P1        42    28.58       5.0
P21       28    29.81      11.1
P-1       14    29.26      12.4
P1        28    30.19      23.0

The lowest of them:
P-1; a 7.346, b 7.976, c 8.227, α 68.8, β 83.4, γ 63.7
Al 2i 0.856 0.929 0.427
Al 2i 0.068 0.449 0.663
Br 2i 0.636 0.565 0.275
Br 2i 0.414 0.877 0.758
Br 2i 0.884 0.365 0.888
Br 2i 0.853 0.007 0.681
O 2i 0.075 0.323 0.514
Al has 4 Br/O at 1.73–2.41 Å.

The lowest states of the two searches for Al3AgBr6O2, in the potential:
group  atoms  Å³/atom  meV/atom
P1        24    26.31       0.0
P1        24    27.03       2.0
P1        24    26.70       3.8
P1        24    26.34       4.3
P1        48    26.54       4.7
P1        24    26.49       4.8
P1        24    26.66       5.3
P1        24    26.61       5.7
P1        24    25.70       5.8
P-1       24    25.62       5.9
P1        24    26.20       6.2
P-1       48    27.12       6.6

The lowest of them:
P1; a 8.188, b 9.604, c 9.873, α 111.6, β 101.6, γ 109.6
Al 0.808 0.773 0.613
Al 0.329 0.150 0.292
Al 0.371 0.537 0.493
Al 0.211 0.284 0.130
Al 0.727 0.646 0.801
Al 0.161 0.894 0.930
Ag 0.238 0.246 0.705
Ag 0.644 0.045 0.048
Br 0.622 0.169 0.336
Br 0.356 0.964 0.800
Br 0.397 0.405 0.021
Br 0.708 0.786 0.037
Br 0.166 0.019 0.406
Br 0.861 0.041 0.668
Br 0.348 0.708 0.391
Br 0.667 0.381 0.753
Br 0.939 0.306 0.082
Br 0.211 0.734 0.036
Br 0.173 0.473 0.620
Br 0.849 0.632 0.396
O 0.327 0.347 0.333
O 0.602 0.644 0.630
O 0.202 0.082 0.089
O 0.933 0.782 0.792
Al has 4 Br/O at 1.75–2.32 Å; Ag has 4 or 5 Br at 2.68–3.17 Å.

The lowest states of the two searches for Al4AgBr9O2, in the potential:
group  atoms  Å³/atom  meV/atom
P1        32    29.30       0.0
P1        32    28.13       4.5
P1        16    28.11       4.5
P1        16    28.52       7.1
P1        16    28.50       7.1
P1        32    29.00       7.3
P1        16    28.96       7.3
P1        16    28.98       7.3
P1        16    28.96       7.3
P1        16    28.99       7.3
P1        16    30.20       8.0
P1        16    29.33       9.8

The lowest of them:
P1; a 9.567, b 9.600, c 10.633, α 92.6, β 92.3, γ 105.7
Al 0.512 0.020 0.487
Al 0.759 0.337 0.503
Al 0.094 0.429 0.616
Al 0.850 0.114 0.574
Al 0.083 0.450 0.987
Al 0.176 0.786 0.076
Al 0.491 0.031 0.117
Al 0.399 0.697 0.002
Ag 0.634 0.231 0.810
Ag 0.297 0.570 0.308
Br 0.797 0.047 0.775
Br 0.976 0.986 0.470
Br 0.772 0.429 0.314
Br 0.372 0.049 0.648
Br 0.536 0.794 0.453
Br 0.855 0.472 0.955
Br 0.081 0.657 0.642
Br 0.447 0.206 0.994
Br 0.643 0.444 0.646
Br 0.509 0.582 0.142
Br 0.490 0.713 0.812
Br 0.046 0.912 0.975
Br 0.112 0.310 0.147
Br 0.165 0.335 0.809
Br 0.720 0.020 0.142
Br 0.396 0.101 0.310
Br 0.270 0.386 0.493
Br 0.110 0.732 0.277
O 0.686 0.142 0.503
O 0.924 0.308 0.572
O 0.204 0.624 0.003
O 0.370 0.861 0.073
Al has 4 Br/O at 1.75–2.43 Å; Ag has 5 Br at 2.67–3.05 Å.

The lowest states of the two searches for Al5AgBr12O2, in the potential:
group  atoms  Å³/atom  meV/atom
P1        20    28.90       0.0
P1        40    29.88       5.4
P1        40    30.51       6.0
P1        40    30.88       6.1
P1        40    30.68       6.5
P1        20    29.32       8.0
P1        20    29.51       8.2
P1        40    30.51       8.2
P1        40    29.53       8.4
P1        20    30.95       8.9
P1        40    30.95       8.9
P1        40    32.07       9.5

The lowest of them:
P1; a 7.984, b 8.814, c 9.192, α 109.7, β 93.1, γ 105.8
Al 0.837 0.191 0.265
Al 0.911 0.494 0.191
Al 0.318 0.498 0.646
Al 0.299 0.835 0.746
Al 0.944 0.551 0.555
Ag 0.560 0.755 0.388
Br 0.677 0.572 0.123
Br 0.533 0.745 0.834
Br 0.430 0.977 0.595
Br 0.176 0.660 0.184
Br 0.030 0.076 0.335
Br 0.556 0.042 0.255
Br 0.858 0.210 0.010
Br 0.786 0.404 0.687
Br 0.899 0.800 0.561
Br 0.233 0.312 0.763
Br 0.191 0.974 0.949
Br 0.423 0.436 0.415
O 0.173 0.619 0.634
O 0.900 0.419 0.351
Al has 4 Br/O at 1.79–2.42 Å; Ag has 6 Br at 2.71–3.25 Å.

The lowest states of the two searches for Al3GaAg2Br10O2, in the potential:
group  atoms  Å³/atom  meV/atom
P-1       36    28.68       0.0
P1        18    28.66       0.0
P-1       36    28.67       0.1
P1        18    29.41       2.5
P1        18    29.27       2.9
P1        36    29.41       3.0
P1        18    28.38       3.2
P1        36    28.39       3.3
P1        18    27.27       3.7
P1        36    28.44       6.8
P1        36    28.67       7.4
P1        36    28.67       7.4

The lowest of them:
P-1; a 9.132, b 9.733, c 12.854, α 89.0, β 71.0, γ 73.5
Al 2i 0.176 0.161 0.306
Al 2i 0.326 0.340 0.194
Al 2i 0.566 0.045 0.246
Ga 2i 0.928 0.460 0.254
Ag 2i 0.844 0.728 0.038
Ag 2i 0.652 0.778 0.461
Br 2i 0.399 0.505 0.267
Br 2i 0.599 0.670 0.995
Br 2i 0.104 0.996 0.232
Br 2i 0.736 0.482 0.427
Br 2i 0.515 0.830 0.295
Br 2i 0.141 0.632 0.883
Br 2i 0.984 0.676 0.204
Br 2i 0.900 0.831 0.505
Br 2i 0.240 0.978 0.923
Br 2i 0.642 0.131 0.380
O 2i 0.121 0.335 0.257
O 2i 0.382 0.164 0.244
Al has 4 Br/O at 1.75–2.30 Å; Ga has 4 Br/O at 1.85–2.33 Å; Ag has 4 Br at 2.68–2.80 Å.

The lowest states of the two searches for Al3Ag2Br9O, in the potential:
group  atoms  Å³/atom  meV/atom
P1        60    27.96       0.0
Cc        60    28.39       1.2
P1        30    28.74       1.4
P1        60    28.33       1.9
P1        15    28.93       1.9
P1        15    28.91       1.9
P1        30    28.05       2.0
P1        60    28.19       2.1
P1        30    29.17       5.4
P1        15    29.48       6.2
P1        30    29.11       6.5
P1        30    29.30       7.6

The lowest of them:
P1; a 8.945, b 12.832, c 15.549, α 95.6, β 92.0, γ 108.8
Al 0.652 0.608 0.730
Al 0.869 0.140 0.822
Al 0.317 0.068 0.119
Al 0.177 0.618 0.432
Al 0.159 0.152 0.711
Al 0.864 0.624 0.336
Al 0.152 0.608 0.231
Al 0.369 0.140 0.322
Al 0.817 0.068 0.619
Al 0.677 0.618 0.931
Al 0.659 0.152 0.211
Al 0.363 0.624 0.836
Ag 0.659 0.335 0.853
Ag 0.117 0.678 0.684
Ag 0.743 0.784 0.532
Ag 0.918 0.114 0.063
Ag 0.159 0.335 0.353
Ag 0.617 0.678 0.184
Ag 0.244 0.784 0.033
Ag 0.417 0.114 0.563
Br 0.872 0.760 0.710
Br 0.956 0.314 0.898
Br 0.241 0.213 0.080
Br 0.184 0.765 0.531
Br 0.084 0.451 0.487
Br 0.441 0.000 0.010
Br 0.403 0.006 0.402
Br 0.478 0.610 0.621
Br 0.285 0.242 0.840
Br 0.367 0.798 0.812
Br 0.785 0.590 0.473
Br 0.750 0.261 0.102
Br 0.431 0.645 0.397
Br 0.599 0.915 0.629
Br 0.603 0.114 0.801
Br 0.706 0.445 0.709
Br 0.727 0.994 0.183
Br 0.662 0.499 0.245
Br 0.373 0.760 0.210
Br 0.457 0.314 0.398
Br 0.741 0.213 0.580
Br 0.684 0.765 0.031
Br 0.584 0.451 0.987
Br 0.940 0.000 0.510
Br 0.903 0.006 0.902
Br 0.978 0.610 0.121
Br 0.786 0.241 0.340
Br 0.867 0.798 0.312
Br 0.285 0.590 0.973
Br 0.250 0.260 0.602
Br 0.931 0.645 0.897
Br 0.099 0.915 0.129
Br 0.103 0.113 0.301
Br 0.207 0.445 0.209
Br 0.227 0.994 0.683
Br 0.162 0.499 0.745
O 0.562 0.617 0.832
O 0.447 0.120 0.217
O 0.062 0.617 0.332
O 0.947 0.120 0.717
Al has 4 Br/O at 1.81–2.34 Å; Ag has 4 or 5 Br at 2.68–3.16 Å.

The lowest states of the two searches for AlAgBr2O, in the potential:
group  atoms  Å³/atom  meV/atom
P1        20    22.19       0.0
P21/c     20    22.18       0.0
Pc        20    21.44       2.7
Cc        20    21.45       2.7
P1        20    23.09      14.1
P1        20    23.14      14.2
P1        60    21.56      16.9
P1        20    23.55      19.0
P1        30    21.30      36.5
P21/m     20    23.57      44.2
P1        60    23.16      46.1
P1        60    23.33      47.9

The lowest of them:
P1; a 5.448, b 5.492, c 14.837, α 88.8, β 89.9, γ 90.0
Al 0.860 0.367 0.448
Al 0.359 0.181 0.561
Al 0.159 0.867 0.448
Al 0.658 0.681 0.561
Ag 0.761 0.271 0.077
Ag 0.254 0.273 0.932
Ag 0.259 0.772 0.077
Ag 0.752 0.773 0.932
Br 0.260 0.269 0.120
Br 0.755 0.276 0.889
Br 0.741 0.228 0.315
Br 0.239 0.319 0.694
Br 0.759 0.768 0.120
Br 0.253 0.776 0.889
Br 0.279 0.728 0.315
Br 0.777 0.819 0.694
O 0.914 0.675 0.482
O 0.104 0.175 0.482
O 0.414 0.873 0.527
O 0.604 0.373 0.527
Al has 4 Br/O at 1.76–2.23 Å; Ag has 5 Br at 2.78–2.82 Å.
